# The exfoliation calculation for S24: Zn4HI7

Its self-consistent runs, the preliminary ones and those for corrections included. Energies and band edges depend on the cutoff and k-points, and different programs and functionals share no zero
| Program | Functional | Cutoff (eV) | Cell | Å³/atom | k-points | Energy (eV) | Pressure (GPa) | Largest force (eV/Å) |
| --- | --- | --- | --- | --- | --- | --- | --- | --- |
| VASP | r2scan+rvv10 | 600 | Zn8H2I14 | 35.831 | 10 | −429.14511 | 1.576 | 0.0144 |
| VASP | r2scan+rvv10 | 600 | Zn4H1I7 | 109.680 | 4 | −213.82190 | −0.023 | 0.0858 |
| VASP | r2scan+rvv10 | 600 | Zn4H1I7 | 109.680 | 4 | −213.84037 | −0.070 | 0.0101 |
| VASP | r2scan+rvv10 | 600 | Zn4H1I7 | 108.474 | 4 | −213.84792 | −0.048 | 0.0082 |
| VASP | r2scan+rvv10 | 600 | Zn4H1I7 | 109.401 | 4 | −213.84274 | −0.070 | 0.0101 |
| VASP | r2scan+rvv10 | 600 | Zn4H1I7 | 107.287 | 4 | −213.85512 | −0.037 | 0.0074 |
| VASP | r2scan+rvv10 | 600 | Zn4H1I7 | 104.869 | 4 | −213.85721 | 0.023 | 0.0176 |
| VASP | r2scan+rvv10 | 600 | Zn4H1I7 | 102.419 | 4 | −213.84622 | 0.068 | 0.0058 |
| VASP | r2scan+rvv10 | 600 | Zn4H1I7 | 100.189 | 4 | −213.82266 | 0.105 | 0.0177 |
| VASP | r2scan+rvv10 | 600 | Zn4H1I7 | 97.989 | 4 | −213.78605 | 0.187 | 0.0052 |
| VASP | r2scan+rvv10 | 600 | Zn4H1I7 | 96.195 | 4 | −213.74407 | 0.219 | 0.0193 |
| VASP | r2scan+rvv10 | 600 | Zn4H1I7 | 94.242 | 4 | −213.68766 | 0.290 | 0.0175 |
| VASP | r2scan+rvv10 | 600 | Zn4H1I7 | 92.643 | 4 | −213.63463 | 0.315 | 0.0052 |
